# A comparison of methods: ZrTa2In3F23 (part 1 of 2)

The nominal charges in ZrTa2In3F23 are Zr +4, Ta +5, In +3 and F -1.

VASP's OUTCAR for polymorph F1, relaxed in r2SCAN+D3(BJ)
  FREE ENERGIE OF THE ION-ELECTRON SYSTEM (eV)
  ---------------------------------------------------
  free  energy   TOTEN  =      -724.86326177 eV
  energy  without entropy=     -724.86326177  energy(sigma->0) =     -724.86326177
 Edisp (eV)   -2.80893
  in kB      -1.88470    -1.72116    -2.01431    -0.04703     0.06661     0.02207
  external pressure =       -1.87 kB  Pullay stress =        0.00 kB
 VOLUME and BASIS-vectors are now :
 -----------------------------------------------------------------------------
  energy-cutoff  :      600.00
  volume of cell :      827.80
      direct lattice vectors                 reciprocal lattice vectors
     5.317511703  0.009011091  0.005530519     0.187998736  0.015070253  0.032315537
    -0.781417944  9.745811785  0.001043884    -0.000195883  0.102590204  0.021184601
    -2.480090896 -3.302103608 15.968092626    -0.000065100 -0.000011926  0.062612310
  length of vectors
     5.317522214  9.777088649 16.493475109     0.191350284  0.104754836  0.062612345

VASP's OUTCAR for polymorph F1, relaxed in r2SCAN+D4
  FREE ENERGIE OF THE ION-ELECTRON SYSTEM (eV)
  ---------------------------------------------------
  free  energy   TOTEN  =      -724.38120396 eV
  energy  without entropy=     -724.38120396  energy(sigma->0) =     -724.38120396
  Edisp (eV):   -2.29103
  in kB      -2.98057    -3.27105    -3.27245     0.13322     0.12089     0.01761
  external pressure =       -3.17 kB  Pullay stress =        0.00 kB
 VOLUME and BASIS-vectors are now :
 -----------------------------------------------------------------------------
  energy-cutoff  :      600.00
  volume of cell :      837.81
      direct lattice vectors                 reciprocal lattice vectors
     5.347199288  0.015226220  0.010332136     0.186909806  0.014806849  0.031993815
    -0.774442167  9.763506739  0.005753173    -0.000332178  0.102383475  0.021032368
    -2.483436647 -3.302449348 16.036772235    -0.000120303 -0.000046270  0.062328530
  length of vectors
     5.347230948  9.794174677 16.560546277     0.190205475  0.104521992  0.062328663

VASP's OUTCAR for polymorph F1, relaxed in r2SCAN+rVV10
  FREE ENERGIE OF THE ION-ELECTRON SYSTEM (eV)
  ---------------------------------------------------
  free  energy   TOTEN  =      -705.40495614 eV
  energy  without entropy=     -705.40495614  energy(sigma->0) =     -705.40495614
  in kB      -4.51545    -4.39573    -4.36674     0.05794     0.03517    -0.08131
  external pressure =       -4.43 kB  Pullay stress =        0.00 kB
 VOLUME and BASIS-vectors are now :
 -----------------------------------------------------------------------------
  energy-cutoff  :      600.00
  volume of cell :      818.02
      direct lattice vectors                 reciprocal lattice vectors
     5.289065043 -0.024291475 -0.014886043     0.189226586  0.014546095  0.032135976
    -0.749036373  9.731404104  0.005715262     0.000532139  0.102788522  0.021337676
    -2.448189865 -3.288887978 15.904389732     0.000176919 -0.000023322  0.062898133
  length of vectors
     5.289141773  9.760190264 16.424373063     0.192486391  0.104981235  0.062898387

VASP's OUTCAR for polymorph F2, relaxed in r2SCAN+D3(BJ)
  FREE ENERGIE OF THE ION-ELECTRON SYSTEM (eV)
  ---------------------------------------------------
  free  energy   TOTEN  =      -724.82395624 eV
  energy  without entropy=     -724.82395624  energy(sigma->0) =     -724.82395624
 Edisp (eV)   -2.83775
  in kB      -4.34317    -4.43310    -4.46060    -0.05074    -0.17899    -0.11102
  external pressure =       -4.41 kB  Pullay stress =        0.00 kB
 VOLUME and BASIS-vectors are now :
 -----------------------------------------------------------------------------
  energy-cutoff  :      600.00
  volume of cell :      818.26
      direct lattice vectors                 reciprocal lattice vectors
     5.311436769  0.001765015 -0.000955089     0.188270909 -0.009988482 -0.029945043
     0.516393532  9.774224507 -0.013617920    -0.000036964  0.102288829 -0.016530495
     2.641466494  2.547497898 15.757721734     0.000011379  0.000087793  0.063444850
  length of vectors
     5.311437148  9.787865571 16.179396930     0.190898954  0.103615940  0.063444912

VASP's OUTCAR for polymorph F2, relaxed in r2SCAN+D4
  FREE ENERGIE OF THE ION-ELECTRON SYSTEM (eV)
  ---------------------------------------------------
  free  energy   TOTEN  =      -724.32828087 eV
  energy  without entropy=     -724.32828087  energy(sigma->0) =     -724.32828087
  Edisp (eV):   -2.32906
  in kB      -3.79606    -3.74805    -3.97579    -0.00282    -0.03279    -0.08268
  external pressure =       -3.84 kB  Pullay stress =        0.00 kB
 VOLUME and BASIS-vectors are now :
 -----------------------------------------------------------------------------
  energy-cutoff  :      600.00
  volume of cell :      821.92
      direct lattice vectors                 reciprocal lattice vectors
     5.316461459  0.006008627 -0.005520543     0.188075698 -0.010153365 -0.029672449
     0.524761160  9.771500369 -0.017483880    -0.000132699  0.102316155 -0.016431671
     2.632456401  2.543300864 15.815277586     0.000065504  0.000109567  0.063201477
  length of vectors
     5.316467721  9.785596529 16.233336414     0.190672529  0.103627279  0.063201606

VASP's OUTCAR for polymorph F2, relaxed in r2SCAN+rVV10
  FREE ENERGIE OF THE ION-ELECTRON SYSTEM (eV)
  ---------------------------------------------------
  free  energy   TOTEN  =      -705.40539927 eV
  energy  without entropy=     -705.40539927  energy(sigma->0) =     -705.40539927
  in kB      -4.59290    -4.32505    -4.23682    -0.13493     0.00255    -0.03401
  external pressure =       -4.38 kB  Pullay stress =        0.00 kB
 VOLUME and BASIS-vectors are now :
 -----------------------------------------------------------------------------
  energy-cutoff  :      600.00
  volume of cell :      798.31
      direct lattice vectors                 reciprocal lattice vectors
     5.247110823 -0.023730827  0.013431934     0.190607774 -0.010918156 -0.029720864
     0.551098453  9.743772549 -0.045098905     0.000508005  0.102520750 -0.017321216
     2.583422547  2.623608714 15.604373300    -0.000162603  0.000305698  0.064060121
  length of vectors
     5.247181677  9.759449109 16.032899326     0.193219717  0.103974934  0.064061057

VASP's OUTCAR for polymorph S12, relaxed in r2SCAN+D3(BJ)
  FREE ENERGIE OF THE ION-ELECTRON SYSTEM (eV)
  ---------------------------------------------------
  free  energy   TOTEN  =      -724.69196775 eV
  energy  without entropy=     -724.69196775  energy(sigma->0) =     -724.69196775
 Edisp (eV)   -2.75530
  in kB      -4.07138    -4.09552    -4.03110     0.01983     0.02497     0.03698
  external pressure =       -4.07 kB  Pullay stress =        0.00 kB
 VOLUME and BASIS-vectors are now :
 -----------------------------------------------------------------------------
  energy-cutoff  :      600.00
  volume of cell :      842.86
      direct lattice vectors                 reciprocal lattice vectors
     5.405447095 -0.007678722 -0.007273153     0.184964637 -0.013403273 -0.011070875
     0.708150727  9.795693594 -0.028137944     0.000130016  0.102044374 -0.011106169
     1.077662609  1.730229214 15.910100582     0.000084785  0.000174344  0.062828451
  length of vectors
     5.405457442  9.821297377 16.040148078     0.185779786  0.102647057  0.062828750

VASP's OUTCAR for polymorph S12, relaxed in r2SCAN+D4
  FREE ENERGIE OF THE ION-ELECTRON SYSTEM (eV)
  ---------------------------------------------------
  free  energy   TOTEN  =      -724.21079743 eV
  energy  without entropy=     -724.21079743  energy(sigma->0) =     -724.21079743
  Edisp (eV):   -2.26638
  in kB      -3.07156    -3.05252    -3.16222     0.03365     0.04234     0.01230
  external pressure =       -3.10 kB  Pullay stress =        0.00 kB
 VOLUME and BASIS-vectors are now :
 -----------------------------------------------------------------------------
  energy-cutoff  :      600.00
  volume of cell :      845.97
      direct lattice vectors                 reciprocal lattice vectors
     5.415886941 -0.009277520 -0.011460258     0.184595981 -0.013361509 -0.010913949
     0.706622818  9.791501389 -0.035688323     0.000151565  0.102078317 -0.011009757
     1.066926413  1.717917074 15.942566982     0.000133035  0.000218903  0.062692665
  length of vectors
     5.415907012  9.817030555 16.070314652     0.185400432  0.102670446  0.062693188

VASP's OUTCAR for polymorph S12, relaxed in r2SCAN+rVV10
  FREE ENERGIE OF THE ION-ELECTRON SYSTEM (eV)
  ---------------------------------------------------
  free  energy   TOTEN  =      -705.19863160 eV
  energy  without entropy=     -705.19863160  energy(sigma->0) =     -705.19863160
  in kB      -4.88358    -4.98208    -4.93775    -0.00300     0.10242    -0.02108
  external pressure =       -4.93 kB  Pullay stress =        0.00 kB
 VOLUME and BASIS-vectors are now :
 -----------------------------------------------------------------------------
  energy-cutoff  :      600.00
  volume of cell :      823.90
      direct lattice vectors                 reciprocal lattice vectors
     5.348407974  0.012141757  0.021617243     0.187044774 -0.013171371 -0.010724539
     0.692134095  9.778773591  0.061560304    -0.000188325  0.102344195 -0.010889544
     1.022479488  1.679809106 15.769819979    -0.000255666 -0.000381464  0.063469475
  length of vectors
     5.348465442  9.803430636 15.891961651     0.187814398  0.102922067  0.063471136

VASP's OUTCAR for polymorph F3, relaxed in r2SCAN+D3(BJ)
  FREE ENERGIE OF THE ION-ELECTRON SYSTEM (eV)
  ---------------------------------------------------
  free  energy   TOTEN  =      -724.77225388 eV
  energy  without entropy=     -724.77225388  energy(sigma->0) =     -724.77225388
 Edisp (eV)   -2.74233
  in kB      -3.58486    -3.63880    -3.62861    -0.00222    -0.03160    -0.01828
  external pressure =       -3.62 kB  Pullay stress =        0.00 kB
 VOLUME and BASIS-vectors are now :
 -----------------------------------------------------------------------------
  energy-cutoff  :      600.00
  volume of cell :      850.59
      direct lattice vectors                 reciprocal lattice vectors
     5.312313623 -0.003071755 -0.001070111     0.188232657 -0.011494005 -0.012884172
     0.596692998  9.766514251  0.004714426     0.000058660  0.102388397 -0.002702143
     1.148508389  0.431994376 16.393870209     0.000012270 -0.000030194  0.060998345
  length of vectors
     5.312314619  9.784726126 16.439728438     0.189022874  0.102424064  0.060998354

VASP's OUTCAR for polymorph F3, relaxed in r2SCAN+D4
  FREE ENERGIE OF THE ION-ELECTRON SYSTEM (eV)
  ---------------------------------------------------
  free  energy   TOTEN  =      -724.29904065 eV
  energy  without entropy=     -724.29904065  energy(sigma->0) =     -724.29904065
  Edisp (eV):   -2.26070
  in kB      -2.55750    -2.73137    -2.85164    -0.01749    -0.08041    -0.02497
  external pressure =       -2.71 kB  Pullay stress =        0.00 kB
 VOLUME and BASIS-vectors are now :
 -----------------------------------------------------------------------------
  energy-cutoff  :      600.00
  volume of cell :      853.09
      direct lattice vectors                 reciprocal lattice vectors
     5.321971123 -0.002749902 -0.001305335     0.187891213 -0.011496502 -0.012853280
     0.598383474  9.766547183  0.011659930     0.000052226  0.102390441 -0.002772070
     1.149898898  0.443757280 16.412482947     0.000014906 -0.000073656  0.060930180
  length of vectors
     5.321971993  9.784868043 16.458699355     0.188680906  0.102427972  0.060930227

VASP's OUTCAR for polymorph F3, relaxed in r2SCAN+rVV10
  FREE ENERGIE OF THE ION-ELECTRON SYSTEM (eV)
  ---------------------------------------------------
  free  energy   TOTEN  =      -705.27747553 eV
  energy  without entropy=     -705.27747553  energy(sigma->0) =     -705.27747553
  in kB      -3.93882    -3.95785    -3.97515     0.02431     0.06011     0.00787
  external pressure =       -3.96 kB  Pullay stress =        0.00 kB
 VOLUME and BASIS-vectors are now :
 -----------------------------------------------------------------------------
  energy-cutoff  :      600.00
  volume of cell :      835.92
      direct lattice vectors                 reciprocal lattice vectors
     5.261416384  0.001360265  0.002840626     0.190072831 -0.011652559 -0.012834796
     0.594108672  9.733065513 -0.038271090    -0.000024902  0.102732000 -0.003070312
     1.132098045  0.488093050 16.322311738    -0.000033137  0.000242905  0.061260866
  length of vectors
     5.261417326  9.751256025 16.368803905     0.190861718  0.102777874  0.061261357

VASP's OUTCAR for polymorph S6, relaxed in r2SCAN+D3(BJ)
  FREE ENERGIE OF THE ION-ELECTRON SYSTEM (eV)
  ---------------------------------------------------
  free  energy   TOTEN  =      -724.76212192 eV
  energy  without entropy=     -724.76212192  energy(sigma->0) =     -724.76212192
 Edisp (eV)   -2.78564
  in kB      -2.84679    -2.94390    -2.92613     0.00634    -0.04805     0.06385
  external pressure =       -2.91 kB  Pullay stress =        0.00 kB
 VOLUME and BASIS-vectors are now :
 -----------------------------------------------------------------------------
  energy-cutoff  :      600.00
  volume of cell :      833.93
      direct lattice vectors                 reciprocal lattice vectors
     5.363692052 -0.006024783 -0.004794773     0.186406519 -0.009823611 -0.023702784
     0.515729774  9.889408228 -0.042792684     0.000100551  0.101050337 -0.014490949
     2.116122880  2.250632859 15.709114897     0.000057169  0.000272270  0.063610601
  length of vectors
     5.363697579  9.902939135 16.009984858     0.188164066  0.102084124  0.063611210

VASP's OUTCAR for polymorph S6, relaxed in r2SCAN+D4
  FREE ENERGIE OF THE ION-ELECTRON SYSTEM (eV)
  ---------------------------------------------------
  free  energy   TOTEN  =      -724.27629521 eV
  energy  without entropy=     -724.27629521  energy(sigma->0) =     -724.27629521
  Edisp (eV):   -2.28955
  in kB      -3.36242    -3.28656    -3.37303    -0.01460    -0.01418    -0.00318
  external pressure =       -3.34 kB  Pullay stress =        0.00 kB
 VOLUME and BASIS-vectors are now :
 -----------------------------------------------------------------------------
  energy-cutoff  :      600.00
  volume of cell :      837.42
      direct lattice vectors                 reciprocal lattice vectors
     5.366976462 -0.006573142 -0.008721348     0.186274414 -0.009825815 -0.023507727
     0.515031620  9.895374193 -0.054999206     0.000100381  0.100972457 -0.014328573
     2.105639390  2.233148882 15.751596441     0.000103487  0.000347121  0.063422582
  length of vectors
     5.366987574  9.908920874 16.047849127     0.188008822  0.101984092  0.063423617

VASP's OUTCAR for polymorph S6, relaxed in r2SCAN+rVV10
  FREE ENERGIE OF THE ION-ELECTRON SYSTEM (eV)
  ---------------------------------------------------
  free  energy   TOTEN  =      -705.29302729 eV
  energy  without entropy=     -705.29302729  energy(sigma->0) =     -705.29302729
  in kB      -4.09246    -4.20670    -4.22060     0.22581     0.09893     0.02870
  external pressure =       -4.17 kB  Pullay stress =        0.00 kB
 VOLUME and BASIS-vectors are now :
 -----------------------------------------------------------------------------
  energy-cutoff  :      600.00
  volume of cell :      815.63
      direct lattice vectors                 reciprocal lattice vectors
     5.300831455  0.010349210  0.012089408     0.188721863 -0.009279305 -0.023719482
     0.501217914  9.868252335  0.127332074    -0.000166854  0.101520922 -0.013747098
     2.068106792  2.119286450 15.625613668    -0.000144653 -0.000820108  0.064127862
  length of vectors
     5.300855343  9.881793207 15.903717907     0.190432825  0.102447587  0.064133269

VASP's OUTCAR for polymorph S34, relaxed in r2SCAN+D3(BJ)
  FREE ENERGIE OF THE ION-ELECTRON SYSTEM (eV)
  ---------------------------------------------------
  free  energy   TOTEN  =      -724.65945792 eV
  energy  without entropy=     -724.65945792  energy(sigma->0) =     -724.65945792
 Edisp (eV)   -2.76605
  in kB      -3.01435    -2.87667    -2.98573    -0.01628     0.17492     0.00739
  external pressure =       -2.96 kB  Pullay stress =        0.00 kB
 VOLUME and BASIS-vectors are now :
 -----------------------------------------------------------------------------
  energy-cutoff  :      600.00
  volume of cell :      839.41
      direct lattice vectors                 reciprocal lattice vectors
     5.452587868 -0.007319064  0.010844062     0.183430655 -0.010537261 -0.022951658
     0.558105876  9.653504355  0.028417470     0.000176443  0.103634384 -0.018771865
     2.162652175  2.886982693 15.958577460    -0.000124958 -0.000177382  0.062711250
  length of vectors
     5.452603564  9.669665768 16.361171353     0.185161059  0.105320936  0.062711625

VASP's OUTCAR for polymorph S34, relaxed in r2SCAN+D4
  FREE ENERGIE OF THE ION-ELECTRON SYSTEM (eV)
  ---------------------------------------------------
  free  energy   TOTEN  =      -724.18226387 eV
  energy  without entropy=     -724.18226387  energy(sigma->0) =     -724.18226387
  Edisp (eV):   -2.25970
  in kB      -3.95644    -3.96902    -3.90167    -0.00183     0.15630     0.05792
  external pressure =       -3.94 kB  Pullay stress =        0.00 kB
 VOLUME and BASIS-vectors are now :
 -----------------------------------------------------------------------------
  energy-cutoff  :      600.00
  volume of cell :      848.63
      direct lattice vectors                 reciprocal lattice vectors
     5.468411142 -0.011694503  0.014993599     0.182909387 -0.010343776 -0.022989506
     0.552041082  9.690019969  0.032280103     0.000272149  0.103245848 -0.018728843
     2.178696109  2.901839622 16.028530339    -0.000171647 -0.000198252  0.062447975
  length of vectors
     5.468444202  9.705785819 16.434146609     0.184638444  0.104931162  0.062448526

VASP's OUTCAR for polymorph S34, relaxed in r2SCAN+rVV10
  FREE ENERGIE OF THE ION-ELECTRON SYSTEM (eV)
  ---------------------------------------------------
  free  energy   TOTEN  =      -705.16114902 eV
  energy  without entropy=     -705.16114902  energy(sigma->0) =     -705.16114902
  in kB      -3.41922    -3.42573    -3.51013    -0.01440    -0.04289     0.06072
  external pressure =       -3.45 kB  Pullay stress =        0.00 kB
 VOLUME and BASIS-vectors are now :
 -----------------------------------------------------------------------------
  energy-cutoff  :      600.00
  volume of cell :      826.64
      direct lattice vectors                 reciprocal lattice vectors
     5.432277149  0.018697099 -0.022081752     0.184026007 -0.010498934 -0.023368979
     0.535540996  9.588653232 -0.090597466    -0.000437762  0.104129915 -0.019523664
     2.181006637  2.978473655 15.836855310     0.000254088  0.000581054  0.062999576
  length of vectors
     5.432354205  9.604024306 16.261429253     0.185800721  0.105945289  0.063002768

VASP's OUTCAR for polymorph S13, relaxed in r2SCAN+D3(BJ)
  FREE ENERGIE OF THE ION-ELECTRON SYSTEM (eV)
  ---------------------------------------------------
  free  energy   TOTEN  =      -724.72966647 eV
  energy  without entropy=     -724.72966647  energy(sigma->0) =     -724.72966647
 Edisp (eV)   -2.79183
  in kB      -4.86311    -4.79921    -4.83319    -0.00562     0.00712    -0.02119
  external pressure =       -4.83 kB  Pullay stress =        0.00 kB
 VOLUME and BASIS-vectors are now :
 -----------------------------------------------------------------------------
  energy-cutoff  :      600.00
  volume of cell :      831.66
      direct lattice vectors                 reciprocal lattice vectors
     5.386310667 -0.001929086 -0.004709780     0.185633090 -0.009941134 -0.021939618
     0.524290862  9.882655665 -0.041890916     0.000023663  0.101125261 -0.014357691
     1.963873499  2.216168463 15.612335705     0.000056064  0.000268340  0.064006772
  length of vectors
     5.386313071  9.896641792 15.890664804     0.187189255  0.102139426  0.064007359

VASP's OUTCAR for polymorph S13, relaxed in r2SCAN+D4
  FREE ENERGIE OF THE ION-ELECTRON SYSTEM (eV)
  ---------------------------------------------------
  free  energy   TOTEN  =      -724.24281423 eV
  energy  without entropy=     -724.24281423  energy(sigma->0) =     -724.24281423
  Edisp (eV):   -2.28135
  in kB      -3.31081    -3.23933    -3.21726     0.00086     0.00041    -0.08501
  external pressure =       -3.26 kB  Pullay stress =        0.00 kB
 VOLUME and BASIS-vectors are now :
 -----------------------------------------------------------------------------
  energy-cutoff  :      600.00
  volume of cell :      840.54
      direct lattice vectors                 reciprocal lattice vectors
     5.411539339 -0.000844059 -0.023040505     0.184698411 -0.010031256 -0.021215573
     0.528774160  9.885321355 -0.070629245    -0.000043862  0.101062379 -0.014004103
     1.920267439  2.174858318 15.689125387     0.000271044  0.000440231  0.063644216
  length of vectors
     5.411588454  9.899705496 15.955127425     0.186183322  0.102028042  0.063646316

VASP's OUTCAR for polymorph S13, relaxed in r2SCAN+rVV10
  FREE ENERGIE OF THE ION-ELECTRON SYSTEM (eV)
  ---------------------------------------------------
  free  energy   TOTEN  =      -705.26496143 eV
  energy  without entropy=     -705.26496143  energy(sigma->0) =     -705.26496143
  in kB      -4.42968    -4.08770    -4.37644    -0.16867    -0.18445     0.01975
  external pressure =       -4.30 kB  Pullay stress =        0.00 kB
 VOLUME and BASIS-vectors are now :
 -----------------------------------------------------------------------------
  energy-cutoff  :      600.00
  volume of cell :      811.53
      direct lattice vectors                 reciprocal lattice vectors
     5.318777554  0.008074199  0.058883093     0.188251991 -0.009443274 -0.020281138
     0.505245114  9.858102136  0.099631673     0.000000247  0.101580390 -0.013951244
     1.778802692  2.131358441 15.518663159    -0.000714294 -0.000616327  0.064605062
  length of vectors
     5.319109613  9.871543791 15.765016146     0.189576665  0.102533960  0.064611951

VASP's OUTCAR for polymorph S17, relaxed in r2SCAN+D3(BJ)
  FREE ENERGIE OF THE ION-ELECTRON SYSTEM (eV)
  ---------------------------------------------------
  free  energy   TOTEN  =      -724.73483971 eV
  energy  without entropy=     -724.73483971  energy(sigma->0) =     -724.73483971
 Edisp (eV)   -2.79866
  in kB      -4.51457    -4.51922    -4.56094     0.00339     0.01679    -0.01314
  external pressure =       -4.53 kB  Pullay stress =        0.00 kB
 VOLUME and BASIS-vectors are now :
 -----------------------------------------------------------------------------
  energy-cutoff  :      600.00
  volume of cell :      830.30
      direct lattice vectors                 reciprocal lattice vectors
     5.587683459 -0.014016888  0.005103549     0.178980410 -0.002003786 -0.022329724
     0.107100555  9.243971130  0.028928507     0.000280838  0.108207555 -0.010287078
     2.023322366  1.523528874 16.080908086    -0.000057308 -0.000194022  0.062211135
  length of vectors
     5.587703371  9.244636804 16.279145509     0.180379097  0.108695804  0.062211464

VASP's OUTCAR for polymorph S17, relaxed in r2SCAN+D4
  FREE ENERGIE OF THE ION-ELECTRON SYSTEM (eV)
  ---------------------------------------------------
  free  energy   TOTEN  =      -724.24581571 eV
  energy  without entropy=     -724.24581571  energy(sigma->0) =     -724.24581571
  Edisp (eV):   -2.29894
  in kB      -3.50072    -3.53006    -3.59883     0.01953     0.03670     0.00569
  external pressure =       -3.54 kB  Pullay stress =        0.00 kB
 VOLUME and BASIS-vectors are now :
 -----------------------------------------------------------------------------
  energy-cutoff  :      600.00
  volume of cell :      833.78
      direct lattice vectors                 reciprocal lattice vectors
     5.593630272 -0.016370705  0.005528827     0.178791233 -0.001915103 -0.022320302
     0.103361422  9.263580215  0.033127258     0.000326236  0.107982908 -0.010325337
     2.026068990  1.533149874 16.097776353    -0.000062078 -0.000221558  0.062149295
  length of vectors
     5.593656960  9.264216070 16.297052114     0.180189258  0.108475930  0.062149721

VASP's OUTCAR for polymorph S17, relaxed in r2SCAN+rVV10
  FREE ENERGIE OF THE ION-ELECTRON SYSTEM (eV)
  ---------------------------------------------------
  free  energy   TOTEN  =      -705.27919171 eV
  energy  without entropy=     -705.27919171  energy(sigma->0) =     -705.27919171
  in kB      -3.72059    -3.92223    -3.80805     0.05454     0.02635     0.05059
  external pressure =       -3.82 kB  Pullay stress =        0.00 kB
 VOLUME and BASIS-vectors are now :
 -----------------------------------------------------------------------------
  energy-cutoff  :      600.00
  volume of cell :      811.60
      direct lattice vectors                 reciprocal lattice vectors
     5.550681795  0.030081132 -0.015906888     0.180101963 -0.001702909 -0.022791200
     0.079620978  9.144808669 -0.054094612    -0.000622804  0.109294125 -0.010642957
     2.036349595  1.567201444 15.974663913     0.000177229  0.000368404  0.062540392
  length of vectors
     5.550786097  9.145315266 16.180010110     0.181546291  0.109812869  0.062541728

VASP's OUTCAR for polymorph S18, relaxed in r2SCAN+D3(BJ)
  FREE ENERGIE OF THE ION-ELECTRON SYSTEM (eV)
  ---------------------------------------------------
  free  energy   TOTEN  =      -724.72535702 eV
  energy  without entropy=     -724.72535702  energy(sigma->0) =     -724.72535702
 Edisp (eV)   -2.79203
  in kB      -3.47355    -3.52853    -3.74402    -0.00686     0.01654     0.01809
  external pressure =       -3.58 kB  Pullay stress =        0.00 kB
 VOLUME and BASIS-vectors are now :
 -----------------------------------------------------------------------------
  energy-cutoff  :      600.00
  volume of cell :      831.72
      direct lattice vectors                 reciprocal lattice vectors
     5.403506237 -0.000103416 -0.003103022     0.185079142  0.005583468  0.024401384
    -0.286476713  9.534599315 -0.008821782     0.000011365  0.104896596  0.016295183
    -2.053206177 -2.508140392 16.147025222     0.000035573  0.000058382  0.061944504
  length of vectors
     5.403507129  9.538906165 16.469148349     0.186764267  0.106154740  0.061944542

VASP's OUTCAR for polymorph S18, relaxed in r2SCAN+D4
  FREE ENERGIE OF THE ION-ELECTRON SYSTEM (eV)
  ---------------------------------------------------
  free  energy   TOTEN  =      -724.24118580 eV
  energy  without entropy=     -724.24118580  energy(sigma->0) =     -724.24118580
  Edisp (eV):   -2.28546
  in kB      -3.58381    -3.43955    -3.60902     0.06122    -0.02320     0.00023
  external pressure =       -3.54 kB  Pullay stress =        0.00 kB
 VOLUME and BASIS-vectors are now :
 -----------------------------------------------------------------------------
  energy-cutoff  :      600.00
  volume of cell :      838.73
      direct lattice vectors                 reciprocal lattice vectors
     5.423119238 -0.001023576 -0.002759154     0.184409164  0.005617268  0.024331609
    -0.289141330  9.556265151 -0.014786989     0.000028058  0.104669493  0.016319239
    -2.059171529 -2.523514760 16.189038653     0.000031455  0.000096562  0.061789243
  length of vectors
     5.423120036  9.560649821 16.513427465     0.186092237  0.105934041  0.061789327

VASP's OUTCAR for polymorph S18, relaxed in r2SCAN+rVV10
  FREE ENERGIE OF THE ION-ELECTRON SYSTEM (eV)
  ---------------------------------------------------
  free  energy   TOTEN  =      -705.25395301 eV
  energy  without entropy=     -705.25395301  energy(sigma->0) =     -705.25395301
  in kB      -3.87588    -3.88974    -3.59340     0.03878     0.00005    -0.00277
  external pressure =       -3.79 kB  Pullay stress =        0.00 kB
 VOLUME and BASIS-vectors are now :
 -----------------------------------------------------------------------------
  energy-cutoff  :      600.00
  volume of cell :      818.43
      direct lattice vectors                 reciprocal lattice vectors
     5.370350834  0.005372485  0.007377206     0.186167959  0.005711190  0.024678795
    -0.294059032  9.486419034  0.022919445    -0.000128126  0.105369934  0.016535038
    -2.050968261 -2.521966902 16.055403412    -0.000085358 -0.000153042  0.062249384
  length of vectors
     5.370358588  9.491003219 16.381171099     0.187883394  0.106659491  0.062249630

VASP's OUTCAR for polymorph S57, relaxed in r2SCAN+D3(BJ)
  FREE ENERGIE OF THE ION-ELECTRON SYSTEM (eV)
  ---------------------------------------------------
  free  energy   TOTEN  =      -724.58138042 eV
  energy  without entropy=     -724.58138042  energy(sigma->0) =     -724.58138042
 Edisp (eV)   -2.77115
  in kB      -3.74621    -3.73584    -3.72882     0.01656     0.03441     0.01077
  external pressure =       -3.74 kB  Pullay stress =        0.00 kB
 VOLUME and BASIS-vectors are now :
 -----------------------------------------------------------------------------
  energy-cutoff  :      600.00
  volume of cell :      838.19
      direct lattice vectors                 reciprocal lattice vectors
     5.391692735 -0.023788946  0.011725204     0.185440356 -0.016534436 -0.019680383
     0.861967767  9.651414387  0.013359181     0.000489250  0.103588558 -0.014807769
     1.914014424  2.293572314 16.108050209    -0.000135390 -0.000073875  0.062107366
  length of vectors
     5.391757964  9.689838315 16.382710603     0.187213329  0.104642720  0.062107558

VASP's OUTCAR for polymorph S57, relaxed in r2SCAN+D4
  FREE ENERGIE OF THE ION-ELECTRON SYSTEM (eV)
  ---------------------------------------------------
  free  energy   TOTEN  =      -724.09888379 eV
  energy  without entropy=     -724.09888379  energy(sigma->0) =     -724.09888379
  Edisp (eV):   -2.27954
  in kB      -3.51088    -3.55831    -3.55179    -0.00330     0.05596    -0.01049
  external pressure =       -3.54 kB  Pullay stress =        0.00 kB
 VOLUME and BASIS-vectors are now :
 -----------------------------------------------------------------------------
  energy-cutoff  :      600.00
  volume of cell :      841.52
      direct lattice vectors                 reciprocal lattice vectors
     5.398113735 -0.028094758  0.013698931     0.185214821 -0.016351109 -0.019713141
     0.855340828  9.665305042  0.019446126     0.000576055  0.103441750 -0.014850852
     1.920331325  2.305116569 16.130489121    -0.000157989 -0.000110818  0.062029045
  length of vectors
     5.398204226  9.703097837 16.407129977     0.186977262  0.104503949  0.062029345
